# Excerpts of the DFT runs: Cs5NaSb2O8

Calculated with VASP (r²SCAN+rVV10).

The nominal charges in Cs5NaSb2O8 are Cs +1, Na +1, Sb +5 and O -2.

VASP, the last line of OSZICAR for every state that had DFT:
polymorph F1, state F1-4, 32 atoms: 1 F= -.51929045E+03 E0= -.51929045E+03  d E =-.314972E-19
    E0 / atoms = -519.29045 / 32 = -16.22783 eV
polymorph F1, state F1-2, 32 atoms: 1 F= -.51928974E+03 E0= -.51928974E+03  d E =-.286536E-19
    E0 / atoms = -519.28974 / 32 = -16.22780 eV
polymorph F1, state F1-5, 32 atoms: 1 F= -.51928903E+03 E0= -.51928903E+03  d E =-.801100E-21
    E0 / atoms = -519.28903 / 32 = -16.22778 eV
polymorph F1, state F1-3, 32 atoms: 1 F= -.51928885E+03 E0= -.51928885E+03  d E =-.648150E-16
    E0 / atoms = -519.28885 / 32 = -16.22778 eV
polymorph F1, state F1-1, 32 atoms: 1 F= -.51928849E+03 E0= -.51928849E+03  d E =-.137551E-12
    E0 / atoms = -519.28849 / 32 = -16.22777 eV
polymorph F2-1, state F2-2′, 64 atoms: 1 F= -.10381844E+04 E0= -.10381844E+04  d E =-.810424E-14
    E0 / atoms = -1038.18440 / 64 = -16.22163 eV
polymorph F2-1, state F2-1, 64 atoms: 1 F= -.10381833E+04 E0= -.10381833E+04  d E =-.804338E-32
    E0 / atoms = -1038.18330 / 64 = -16.22161 eV
polymorph F2-1, state F2-2, 64 atoms: 1 F= -.10381562E+04 E0= -.10381562E+04  d E =-.430551E-23
    E0 / atoms = -1038.15620 / 64 = -16.22119 eV
polymorph F2-3, state F2-3, 64 atoms: 1 F= -.10379591E+04 E0= -.10379591E+04  d E =-.235104E-13
    E0 / atoms = -1037.95910 / 64 = -16.21811 eV
polymorph S99, state S99, 64 atoms: 1 F= -.10378248E+04 E0= -.10378248E+04  d E =-.130783E-17
    E0 / atoms = -1037.82480 / 64 = -16.21601 eV
polymorph S145, state S145, 64 atoms: 1 F= -.10377127E+04 E0= -.10377127E+04  d E =-.186714E-23
    E0 / atoms = -1037.71270 / 64 = -16.21426 eV
polymorph S285, state S285, 64 atoms: 1 F= -.10374473E+04 E0= -.10374473E+04  d E =-.600289E-23
    E0 / atoms = -1037.44730 / 64 = -16.21011 eV
polymorph S548, state S548, 64 atoms: 1 F= -.10372592E+04 E0= -.10372592E+04  d E =-.249589E-31
    E0 / atoms = -1037.25920 / 64 = -16.20717 eV
polymorph S683, state S683, 64 atoms: 1 F= -.10369852E+04 E0= -.10369852E+04  d E =-.130575E-31
    E0 / atoms = -1036.98520 / 64 = -16.20289 eV
polymorph F1, state F1-SQS, 32 atoms: 1 F= -.51816127E+03 E0= -.51816127E+03  d E =-.287776E-30
    E0 / atoms = -518.16127 / 32 = -16.19254 eV
polymorph S1175, state S1175, 32 atoms: 1 F= -.51784993E+03 E0= -.51784993E+03  d E =-.274382E-20
    E0 / atoms = -517.84993 / 32 = -16.18281 eV

VASP's OSZICAR for state F1-1:
       N       E                     dE             d eps       ncg     rms          rms(c)
DAV:   1    -0.519712523701E+03   -0.51971E+03   -0.67494E+00  9300   0.205E+01    0.633E+00
DAV:   2    -0.519295785570E+03    0.41674E+00   -0.12238E+00 11220   0.153E+01    0.333E+00
DAV:   3    -0.519292063722E+03    0.37218E-02   -0.20943E-01 11055   0.190E+00    0.203E+00
DAV:   4    -0.519289118667E+03    0.29451E-02   -0.25413E-02 11760   0.133E+00    0.116E+00
DAV:   5    -0.519288813491E+03    0.30518E-03   -0.57172E-03 10755   0.921E-01    0.250E-01
DAV:   6    -0.519288461206E+03    0.35228E-03   -0.14793E-03 11370   0.408E-01    0.113E-01
DAV:   7    -0.519288489022E+03   -0.27816E-04   -0.28712E-04 10650   0.592E-02    0.322E-02
DAV:   8    -0.519288495390E+03   -0.63681E-05   -0.17472E-05  6225   0.320E-02
   1 F= -.51928850E+03 E0= -.51928850E+03  d E =-.196911E-22

VASP's OUTCAR for state F1-1, positions and forces, with the atoms in the order O O O O O O O O O O O O O O O O Na Na Sb Sb Sb Sb Cs Cs Cs Cs Cs Cs Cs Cs Cs Cs:
 POSITION                                       TOTAL-FORCE (eV/Angst)
 -----------------------------------------------------------------------------------
      2.40018      4.11532      0.11946         0.006316      0.031338     -0.002935
      6.31935      4.46602      9.19872        -0.006316     -0.031338      0.002935
      2.38950      4.56138      4.52017         0.006107     -0.031403      0.002626
      6.33003      4.01997      4.79802        -0.006107      0.031403     -0.002626
      2.78058      1.43842      7.66569         0.016033     -0.012783     -0.019029
      5.74502      7.22956      7.90618        -0.009927      0.013803     -0.023517
      2.74626      7.01951      6.33758         0.015781      0.013757      0.020490
      5.73158      1.23449      6.03668        -0.011714     -0.015054      0.024676
      5.93895      7.14293      1.65250        -0.016033      0.012783      0.019029
      2.97451      1.35179      1.41200         0.009927     -0.013803      0.023517
      5.97327      1.56184      2.98061        -0.015781     -0.013757     -0.020490
      2.98795      7.34686      3.28150         0.011714      0.015054     -0.024676
      8.46509      6.61112      9.26526         0.030627      0.004614     -0.000589
      0.25444      1.97023      0.05293        -0.030627     -0.004614      0.000589
      8.48018      1.87646      4.74210         0.031211     -0.004729      0.002590
      0.23935      6.70489      4.57609        -0.031211      0.004729     -0.002590
      4.22332      8.61071      6.98371         0.000547      0.006098     -0.006184
      4.49620     -0.02937      2.33448        -0.000547     -0.006098      0.006184
      6.61806      2.16167      4.65249         0.002264      0.005049      0.002450
      2.10147      6.41968      4.66570        -0.002264     -0.005049     -0.002450
      6.62221      6.51446      0.00707         0.000246     -0.003373     -0.006130
      2.09732      2.06689      9.31111        -0.000246      0.003373      0.006130
      6.10574      1.58450      9.21859         0.000030     -0.002201      0.001636
      2.61379      6.99685      0.09959        -0.000030      0.002201     -0.001636
      6.11274      6.89989      4.73758        -0.000029      0.001684     -0.002947
      2.60679      1.68146      4.58060         0.000029     -0.001684      0.002947
      0.04218      4.25214      6.99198        -0.000571     -0.000097      0.000110
      8.72155     -0.03639      2.32932         0.000976      0.000271      0.000068
      4.45306      4.33372      2.32906        -0.002481      0.000026     -0.000203
      4.26647      4.24763      6.98912         0.002481     -0.000026      0.000203
      8.67735      4.32921      2.32620         0.000571      0.000097     -0.000110
     -0.00202      8.61774      6.98886        -0.000976     -0.000271     -0.000068
 -----------------------------------------------------------------------------------
    total drift:                                0.000000      0.000000     -0.000000
